# Phonons of S34 in DFT: CsRbZn3AuH9

Calculated with VASP (r²SCAN+rVV10) and phonopy.

## The displacements

| Run | Atom | Displacement (Å) | Energy above the undisplaced cell (meV) | Restoring force over displacement (eV/Å²) | Electronic steps |
| --- | --- | --- | --- | --- | --- |
| 1 | H 1 | 0.0200 −0.0001 −0.0000 | 1.59 | 8.266 | 17 |
| 2 | H 1 | 0.0010 0.0200 −0.0001 | 3.36 | 16.345 | 19 |
| 3 | H 1 | 0.0054 0.0009 0.0192 | 1.21 | 5.344 | 16 |
| 4 | H 2 | 0.0200 −0.0001 −0.0000 | 1.84 | 7.292 | 21 |
| 5 | H 2 | 0.0010 0.0200 −0.0001 | 3.41 | 17.864 | 20 |
| 6 | H 2 | 0.0054 0.0009 0.0192 | 0.92 | 5.059 | 23 |
| 7 | H 3 | 0.0200 −0.0001 −0.0000 | 2.13 | 11.188 | 19 |
| 8 | H 3 | 0.0010 0.0200 −0.0001 | 1.50 | 8.391 | 23 |
| 9 | H 3 | 0.0054 0.0009 0.0192 | 2.08 | 8.334 | 20 |
| 10 | H 4 | 0.0200 −0.0001 −0.0000 | 1.17 | 7.751 | 5 |
| 11 | H 4 | 0.0010 0.0200 −0.0001 | 3.88 | 18.532 | 17 |
| 12 | H 4 | 0.0054 0.0009 0.0192 | 1.02 | 4.623 | 20 |
| 13 | H 5 | 0.0200 −0.0001 −0.0000 | 1.85 | 8.865 | 17 |
| 14 | H 5 | 0.0010 0.0200 −0.0001 | 3.27 | 16.897 | 19 |
| 15 | H 5 | 0.0054 0.0009 0.0192 | 0.77 | 4.465 | 26 |
| 16 | H 6 | 0.0200 −0.0001 −0.0000 | 2.31 | 10.944 | 16 |
| 17 | H 6 | 0.0010 0.0200 −0.0001 | 1.77 | 7.864 | 22 |
| 18 | H 6 | 0.0054 0.0009 0.0192 | 1.34 | 8.824 | 17 |
| 19 | H 7 | 0.0200 −0.0001 −0.0000 | 0.25 | 2.662 | 17 |
| 20 | H 7 | 0.0010 0.0200 −0.0001 | 2.23 | 3.132 | 19 |
| 21 | H 7 | 0.0054 0.0009 0.0192 | −0.97 | 4.875 | 20 |
| 22 | H 8 | 0.0200 −0.0001 −0.0000 | 0.17 | 2.801 | 23 |
| 23 | H 8 | 0.0010 0.0200 −0.0001 | 1.64 | 5.087 | 16 |
| 24 | H 8 | 0.0054 0.0009 0.0192 | 0.09 | 4.033 | 20 |
| 25 | H 9 | 0.0200 −0.0001 −0.0000 | 2.09 | 9.778 | 24 |
| 26 | H 9 | 0.0010 0.0200 −0.0001 | 0.79 | 1.247 | 20 |
| 27 | H 9 | 0.0054 0.0009 0.0192 | 0.66 | 2.345 | 24 |
| 28 | H 10 | 0.0200 −0.0001 −0.0000 | 0.82 | 2.672 | 18 |
| 29 | H 10 | 0.0010 0.0200 −0.0001 | −0.96 | 3.217 | 19 |
| 30 | H 10 | 0.0054 0.0009 0.0192 | 2.89 | 4.733 | 16 |
| 31 | H 11 | 0.0200 −0.0001 −0.0000 | 0.95 | 2.805 | 16 |
| 32 | H 11 | 0.0010 0.0200 −0.0001 | 0.35 | 4.795 | 18 |
| 33 | H 11 | 0.0054 0.0009 0.0192 | 1.46 | 3.947 | 16 |
| 34 | H 12 | 0.0200 −0.0001 −0.0000 | 1.67 | 8.924 | 19 |
| 35 | H 12 | 0.0010 0.0200 −0.0001 | −0.28 | 1.238 | 21 |
| 36 | H 12 | 0.0054 0.0009 0.0192 | 0.31 | 2.408 | 19 |
| 37 | H 13 | 0.0200 −0.0001 −0.0000 | 0.27 | 1.147 | 27 |
| 38 | H 13 | 0.0010 0.0200 −0.0001 | −0.81 | 2.257 | 19 |
| 39 | H 13 | 0.0054 0.0009 0.0192 | 1.77 | 8.064 | 16 |
| 40 | H 14 | 0.0200 −0.0001 −0.0000 | 2.39 | 10.952 | 16 |
| 41 | H 14 | 0.0010 0.0200 −0.0001 | 0.05 | 0.824 | 18 |
| 42 | H 14 | 0.0054 0.0009 0.0192 | 0.28 | 1.730 | 16 |
| 43 | H 15 | 0.0200 −0.0001 −0.0000 | 1.43 | 9.375 | 23 |
| 44 | H 15 | 0.0010 0.0200 −0.0001 | 0.20 | 1.453 | 17 |
| 45 | H 15 | 0.0054 0.0009 0.0192 | −0.48 | 2.936 | 17 |
| 46 | H 16 | 0.0200 −0.0001 −0.0000 | 0.20 | 1.143 | 15 |
| 47 | H 16 | 0.0010 0.0200 −0.0001 | 1.76 | 2.483 | 18 |
| 48 | H 16 | 0.0054 0.0009 0.0192 | 1.28 | 7.409 | 19 |
| 49 | H 17 | 0.0200 −0.0001 −0.0000 | 2.21 | 11.940 | 19 |
| 50 | H 17 | 0.0010 0.0200 −0.0001 | 0.27 | 0.815 | 21 |
| 51 | H 17 | 0.0054 0.0009 0.0192 | 0.39 | 1.630 | 20 |
| 52 | H 18 | 0.0200 −0.0001 −0.0000 | 2.15 | 8.588 | 20 |
| 53 | H 18 | 0.0010 0.0200 −0.0001 | 0.39 | 1.478 | 19 |
| 54 | H 18 | 0.0054 0.0009 0.0192 | 1.64 | 2.952 | 16 |
| 55 | Zn 19 | 0.0200 −0.0001 −0.0000 | 1.89 | 11.432 | 17 |
| 56 | Zn 19 | 0.0010 0.0200 −0.0001 | −0.54 | 7.938 | 18 |
| 57 | Zn 19 | 0.0054 0.0009 0.0192 | 0.42 | 9.292 | 19 |
| 58 | Zn 20 | 0.0200 −0.0001 −0.0000 | 3.15 | 15.107 | 30 |
| 59 | Zn 20 | 0.0010 0.0200 −0.0001 | 1.88 | 7.904 | 26 |
| 60 | Zn 20 | 0.0054 0.0009 0.0192 | 1.49 | 5.880 | 29 |
| 61 | Zn 21 | 0.0200 −0.0001 −0.0000 | 2.37 | 10.834 | 20 |
| 62 | Zn 21 | 0.0010 0.0200 −0.0001 | 3.54 | 5.661 | 20 |
| 63 | Zn 21 | 0.0054 0.0009 0.0192 | 3.42 | 7.552 | 21 |
| 64 | Zn 22 | 0.0200 −0.0001 −0.0000 | 3.04 | 12.202 | 19 |
| 65 | Zn 22 | 0.0010 0.0200 −0.0001 | 3.64 | 7.675 | 22 |
| 66 | Zn 22 | 0.0054 0.0009 0.0192 | 3.21 | 8.684 | 22 |
| 67 | Zn 23 | 0.0200 −0.0001 −0.0000 | 2.25 | 12.075 | 20 |
| 68 | Zn 23 | 0.0010 0.0200 −0.0001 | −1.40 | 5.449 | 17 |
| 69 | Zn 23 | 0.0054 0.0009 0.0192 | −0.44 | 7.474 | 23 |
| 70 | Zn 24 | 0.0200 −0.0001 −0.0000 | 2.83 | 14.608 | 34 |
| 71 | Zn 24 | 0.0010 0.0200 −0.0001 | 1.30 | 8.104 | 17 |
| 72 | Zn 24 | 0.0054 0.0009 0.0192 | 0.91 | 5.638 | 25 |
| 73 | Rb 25 | 0.0200 −0.0001 −0.0000 | 0.20 | 1.546 | 20 |
| 74 | Rb 25 | 0.0010 0.0200 −0.0001 | 0.64 | 1.709 | 20 |
| 75 | Rb 25 | 0.0054 0.0009 0.0192 | 0.40 | 1.184 | 22 |
| 76 | Rb 26 | 0.0200 −0.0001 −0.0000 | 0.46 | 1.559 | 18 |
| 77 | Rb 26 | 0.0010 0.0200 −0.0001 | 0.02 | 1.686 | 22 |
| 78 | Rb 26 | 0.0054 0.0009 0.0192 | 0.06 | 1.204 | 20 |
| 79 | Cs 27 | 0.0200 −0.0001 −0.0000 | 0.50 | 1.885 | 16 |
| 80 | Cs 27 | 0.0010 0.0200 −0.0001 | 0.79 | 1.591 | 28 |
| 81 | Cs 27 | 0.0054 0.0009 0.0192 | 0.87 | 2.348 | 24 |
| 82 | Cs 28 | 0.0200 −0.0001 −0.0000 | 0.25 | 1.917 | 17 |
| 83 | Cs 28 | 0.0010 0.0200 −0.0001 | −0.17 | 1.578 | 20 |
| 84 | Cs 28 | 0.0054 0.0009 0.0192 | 0.08 | 2.395 | 19 |
| 85 | Au 29 | 0.0200 −0.0001 −0.0000 | 1.74 | 5.222 | 26 |
| 86 | Au 29 | 0.0010 0.0200 −0.0001 | 3.04 | 6.970 | 18 |
| 87 | Au 29 | 0.0054 0.0009 0.0192 | 5.44 | 14.520 | 17 |
| 88 | Au 30 | 0.0200 −0.0001 −0.0000 | 0.32 | 5.249 | 20 |
| 89 | Au 30 | 0.0010 0.0200 −0.0001 | −0.11 | 7.196 | 19 |
| 90 | Au 30 | 0.0054 0.0009 0.0192 | 0.51 | 14.953 | 21 |
| 91 | H 1 | −0.0200 0.0001 0.0000 | 1.81 | 8.766 | 16 |
| 92 | H 1 | −0.0010 −0.0200 0.0001 | 3.28 | 16.830 | 18 |
| 93 | H 1 | −0.0054 −0.0009 −0.0192 | 0.80 | 4.695 | 19 |
| 94 | H 2 | −0.0200 0.0001 0.0000 | 1.18 | 7.846 | 25 |
| 95 | H 2 | −0.0010 −0.0200 0.0001 | 3.89 | 18.588 | 20 |
| 96 | H 2 | −0.0054 −0.0009 −0.0192 | 0.97 | 4.419 | 18 |
| 97 | H 3 | −0.0200 0.0001 0.0000 | 2.30 | 10.931 | 20 |
| 98 | H 3 | −0.0010 −0.0200 0.0001 | 1.76 | 7.872 | 17 |
| 99 | H 3 | −0.0054 −0.0009 −0.0192 | 1.35 | 8.804 | 26 |
| 100 | H 4 | −0.0200 0.0001 0.0000 | 1.82 | 7.186 | 23 |
| 101 | H 4 | −0.0010 −0.0200 0.0001 | 3.38 | 17.809 | 17 |
| 102 | H 4 | −0.0054 −0.0009 −0.0192 | 0.96 | 5.282 | 17 |
| 103 | H 5 | −0.0200 0.0001 0.0000 | 1.61 | 8.378 | 17 |
| 104 | H 5 | −0.0010 −0.0200 0.0001 | 3.35 | 16.420 | 18 |
| 105 | H 5 | −0.0054 −0.0009 −0.0192 | 1.14 | 5.099 | 18 |
| 106 | H 6 | −0.0200 0.0001 0.0000 | 2.12 | 11.191 | 21 |
| 107 | H 6 | −0.0010 −0.0200 0.0001 | 1.49 | 8.386 | 22 |
| 108 | H 6 | −0.0054 −0.0009 −0.0192 | 2.10 | 8.345 | 16 |
| 109 | H 7 | −0.0200 0.0001 0.0000 | 0.81 | 2.663 | 16 |
| 110 | H 7 | −0.0010 −0.0200 0.0001 | −0.96 | 3.220 | 19 |
| 111 | H 7 | −0.0054 −0.0009 −0.0192 | 2.90 | 4.737 | 17 |
| 112 | H 8 | −0.0200 0.0001 0.0000 | 0.95 | 2.808 | 20 |
| 113 | H 8 | −0.0010 −0.0200 0.0001 | 0.33 | 4.788 | 26 |
| 114 | H 8 | −0.0054 −0.0009 −0.0192 | 1.52 | 3.960 | 16 |
| 115 | H 9 | −0.0200 0.0001 0.0000 | 1.65 | 8.930 | 30 |
| 116 | H 9 | −0.0010 −0.0200 0.0001 | −0.29 | 1.242 | 16 |
| 117 | H 9 | −0.0054 −0.0009 −0.0192 | 0.28 | 2.412 | 23 |
| 118 | H 10 | −0.0200 0.0001 0.0000 | 0.25 | 2.670 | 21 |
| 119 | H 10 | −0.0010 −0.0200 0.0001 | 2.23 | 3.136 | 22 |
| 120 | H 10 | −0.0054 −0.0009 −0.0192 | −0.96 | 4.881 | 23 |
| 121 | H 11 | −0.0200 0.0001 0.0000 | 0.17 | 2.800 | 19 |
| 122 | H 11 | −0.0010 −0.0200 0.0001 | 1.64 | 5.103 | 21 |
| 123 | H 11 | −0.0054 −0.0009 −0.0192 | 0.12 | 4.029 | 19 |
| 124 | H 12 | −0.0200 0.0001 0.0000 | 2.07 | 9.773 | 16 |
| 125 | H 12 | −0.0010 −0.0200 0.0001 | 0.78 | 1.248 | 21 |
| 126 | H 12 | −0.0054 −0.0009 −0.0192 | 0.65 | 2.346 | 20 |
| 127 | H 13 | −0.0200 0.0001 0.0000 | 0.18 | 1.144 | 16 |
| 128 | H 13 | −0.0010 −0.0200 0.0001 | 1.75 | 2.480 | 16 |
| 129 | H 13 | −0.0054 −0.0009 −0.0192 | 1.31 | 7.388 | 20 |
| 130 | H 14 | −0.0200 0.0001 0.0000 | 2.19 | 11.935 | 21 |
| 131 | H 14 | −0.0010 −0.0200 0.0001 | 0.28 | 0.820 | 20 |
| 132 | H 14 | −0.0054 −0.0009 −0.0192 | 0.39 | 1.641 | 23 |
| 133 | H 15 | −0.0200 0.0001 0.0000 | 2.16 | 8.607 | 26 |
| 134 | H 15 | −0.0010 −0.0200 0.0001 | 0.39 | 1.481 | 15 |
| 135 | H 15 | −0.0054 −0.0009 −0.0192 | 1.66 | 2.968 | 23 |
| 136 | H 16 | −0.0200 0.0001 0.0000 | 0.27 | 1.141 | 19 |
| 137 | H 16 | −0.0010 −0.0200 0.0001 | −0.82 | 2.255 | 21 |
| 138 | H 16 | −0.0054 −0.0009 −0.0192 | 1.82 | 8.086 | 19 |
| 139 | H 17 | −0.0200 0.0001 0.0000 | 2.38 | 10.967 | 20 |
| 140 | H 17 | −0.0010 −0.0200 0.0001 | 0.06 | 0.823 | 17 |
| 141 | H 17 | −0.0054 −0.0009 −0.0192 | 0.28 | 1.728 | 16 |
| 142 | H 18 | −0.0200 0.0001 0.0000 | 1.44 | 9.369 | 26 |
| 143 | H 18 | −0.0010 −0.0200 0.0001 | 0.19 | 1.452 | 20 |
| 144 | H 18 | −0.0054 −0.0009 −0.0192 | −0.44 | 2.915 | 30 |
| 145 | Zn 19 | −0.0200 0.0001 0.0000 | 2.93 | 12.628 | 24 |
| 146 | Zn 19 | −0.0010 −0.0200 0.0001 | 3.61 | 7.663 | 19 |
| 147 | Zn 19 | −0.0054 −0.0009 −0.0192 | 3.03 | 8.200 | 18 |
| 148 | Zn 20 | −0.0200 0.0001 0.0000 | 2.84 | 14.822 | 28 |
| 149 | Zn 20 | −0.0010 −0.0200 0.0001 | 1.34 | 8.010 | 21 |
| 150 | Zn 20 | −0.0054 −0.0009 −0.0192 | 0.66 | 5.583 | 18 |
| 151 | Zn 21 | −0.0200 0.0001 0.0000 | 2.28 | 12.306 | 19 |
| 152 | Zn 21 | −0.0010 −0.0200 0.0001 | −1.35 | 5.402 | 21 |
| 153 | Zn 21 | −0.0054 −0.0009 −0.0192 | −0.21 | 8.146 | 20 |
| 154 | Zn 22 | −0.0200 0.0001 0.0000 | 1.82 | 11.880 | 20 |
| 155 | Zn 22 | −0.0010 −0.0200 0.0001 | −0.57 | 7.974 | 30 |
| 156 | Zn 22 | −0.0054 −0.0009 −0.0192 | 0.41 | 9.068 | 25 |
| 157 | Zn 23 | −0.0200 0.0001 0.0000 | 2.44 | 11.068 | 30 |
| 158 | Zn 23 | −0.0010 −0.0200 0.0001 | 3.55 | 5.568 | 16 |
| 159 | Zn 23 | −0.0054 −0.0009 −0.0192 | 3.43 | 7.885 | 35 |
| 160 | Zn 24 | −0.0200 0.0001 0.0000 | 3.27 | 15.475 | 21 |
| 161 | Zn 24 | −0.0010 −0.0200 0.0001 | 1.90 | 7.745 | 18 |
| 162 | Zn 24 | −0.0054 −0.0009 −0.0192 | 1.55 | 6.261 | 23 |
| 163 | Rb 25 | −0.0200 0.0001 0.0000 | 0.43 | 1.565 | 18 |
| 164 | Rb 25 | −0.0010 −0.0200 0.0001 | 0.03 | 1.685 | 22 |
| 165 | Rb 25 | −0.0054 −0.0009 −0.0192 | 0.07 | 1.190 | 19 |
| 166 | Rb 26 | −0.0200 0.0001 0.0000 | 0.17 | 1.551 | 20 |
| 167 | Rb 26 | −0.0010 −0.0200 0.0001 | 0.65 | 1.709 | 21 |
| 168 | Rb 26 | −0.0054 −0.0009 −0.0192 | 0.41 | 1.177 | 21 |
| 169 | Cs 27 | −0.0200 0.0001 0.0000 | 0.24 | 1.911 | 24 |
| 170 | Cs 27 | −0.0010 −0.0200 0.0001 | −0.17 | 1.584 | 21 |
| 171 | Cs 27 | −0.0054 −0.0009 −0.0192 | 0.07 | 2.391 | 20 |
| 172 | Cs 28 | −0.0200 0.0001 0.0000 | 0.51 | 1.896 | 24 |
| 173 | Cs 28 | −0.0010 −0.0200 0.0001 | 0.79 | 1.569 | 23 |
| 174 | Cs 28 | −0.0054 −0.0009 −0.0192 | 0.86 | 2.361 | 19 |
| 175 | Au 29 | −0.0200 0.0001 0.0000 | 0.35 | 5.242 | 22 |
| 176 | Au 29 | −0.0010 −0.0200 0.0001 | −0.14 | 7.361 | 28 |
| 177 | Au 29 | −0.0054 −0.0009 −0.0192 | 0.44 | 14.934 | 19 |
| 178 | Au 30 | −0.0200 0.0001 0.0000 | 1.79 | 5.236 | 22 |
| 179 | Au 30 | −0.0010 −0.0200 0.0001 | 3.03 | 7.152 | 34 |
| 180 | Au 30 | −0.0054 −0.0009 −0.0192 | 5.39 | 14.537 | 25 |

## The run that the report quotes

```
DAV:  14    -0.299426489503E+03    0.21963E-03   -0.55559E-04  3040   0.893E-01    0.551E-02
DAV:  15    -0.299426512187E+03   -0.22684E-04   -0.24103E-04  3072   0.111E-01    0.261E-02
DAV:  16    -0.299426517259E+03   -0.50715E-05   -0.26656E-05  3296   0.856E-02    0.309E-02
DAV:  17    -0.299426522900E+03   -0.56417E-05   -0.46416E-06  2232   0.277E-02    0.292E-02
DAV:  18    -0.299426514416E+03    0.84843E-05   -0.13193E-05  2368   0.129E-01    0.117E-01
DAV:  19    -0.299426506200E+03    0.82156E-05   -0.94288E-06  2512   0.802E-02    0.614E-02
DAV:  20    -0.299426506144E+03    0.56720E-07   -0.25288E-06  1776   0.136E-02
   1 F= -.29942651E+03 E0= -.29942651E+03  d E =-.455493E-30
```

```
  FREE ENERGIE OF THE ION-ELECTRON SYSTEM (eV)
  ---------------------------------------------------
  free  energy   TOTEN  =      -299.42650614 eV

  energy  without entropy=     -299.42650614  energy(sigma->0) =     -299.42650614
 POSITION                                       TOTAL-FORCE (eV/Angst)
 -----------------------------------------------------------------------------------
      8.26054      3.16549      6.34516         0.004128     -0.003970     -0.009245
      7.22864      5.19708      4.07155        -0.255971      0.396637      0.252390
      8.34281      7.99453      4.76632         0.005281      0.007473     -0.022203
      7.57369      4.65095      3.71985         0.257373     -0.393749     -0.251233
      8.62990      2.62081      5.98361        -0.004067      0.005037      0.008376
      7.92017      7.66233      5.29045        -0.005129     -0.008695      0.022623
      5.82603      7.05528      6.26817         0.013652     -0.079196      0.097108
      5.77595      4.42995      6.85250         0.020060     -0.034740      0.028857
      3.48597      7.91725      7.42023        -0.010584     -0.026739     -0.006629
      2.99681      0.78497      3.79688        -0.013270      0.079081     -0.096150
      3.04541      3.41030      3.21065        -0.018896      0.034168     -0.027290
      5.72968      7.73239      2.59967         0.009697      0.026000      0.005675
      5.45994      1.65093      7.61132        -0.000578      0.066046     -0.012773
      8.15492      5.81309      7.24366        -0.005827      0.005877      0.005233
      3.44759      4.22588      8.11890         0.018355      0.004019      0.049117
      3.36439      6.18890      2.45365         0.000410     -0.066770      0.014773
      7.69480      2.00532      2.81932         0.006066     -0.006639     -0.005044
      5.37259      3.61376      1.94207        -0.017435     -0.003990     -0.048160
      5.06962      7.81205      7.63208         0.017577      0.105373      0.060793
      6.58559      5.85157      7.31246        -0.000091     -0.014193     -0.017006
      5.01820      4.23310      8.46998        -0.012981     -0.123838     -0.089043
      4.14596      7.83708      2.38747        -0.024770     -0.105826     -0.060112
      3.80151      3.60659      1.59157         0.014414      0.125059      0.091347
      2.23549      1.98811      2.75351         0.000628      0.016486      0.012526
      6.47241      1.66272      0.19244         0.005977     -0.016081     -0.009136
      6.86228      5.72194      0.86604        -0.006790      0.015996      0.010718
      3.24190      5.63193      5.34789        -0.007815     -0.023254     -0.017796
      5.57802      2.20904      4.71675         0.007576      0.022230      0.016567
      3.01360      1.34930      0.34373        -0.033371     -0.079282     -0.120232
      3.29137      6.05662      0.72029         0.036382      0.077480      0.115949
 -----------------------------------------------------------------------------------
    total drift:                               -0.010961      0.001484     -0.000901
```

## Frequencies at the wave vectors that the supercell holds, in THz

Further known sources of error: the size of the finite steps or strains; the phonons' missing dipole–dipole term; the mesh of k-points or wave vectors.
